# A search for the first reaction for S267: BaEuZnBr6

Its self-consistent runs, the preliminary ones and those for corrections included. Energies and band edges depend on the cutoff and k-points, and different programs and functionals share no zero
| Program | Functional | Cutoff (eV) | Cell | Å³/atom | k-points | Energy (eV) | Pressure (GPa) | Largest force (eV/Å) |
| --- | --- | --- | --- | --- | --- | --- | --- | --- |
| VASP | r2scan+rvv10 (spin) | 500 | Ba4Br8 | 34.482 | 6 | −244.60674 |  | 0.0300 |
| VASP | r2scan+rvv10 | 600 | Ba4Br8 | 33.642 | 6 | −244.63728 | 0.013 | 0.0061 |
| VASP | r2scan+rvv10 | 600 | Ba4Br8 | 33.642 | 16 | −244.64336 | 0.026 | 0.0075 |
| VASP | r2scan+rvv10 (spin) | 500 | Eu8Br16 | 32.892 | 5 | −575.89400 |  | 0.0351 |
| VASP | r2scan+rvv10 (spin) | 600 | Eu8Br16 | 31.747 | 5 | −576.12667 | 0.029 | 0.0188 |
| VASP | r2scan+rvv10 (spin) | 500 | Eu8Br16 | 31.747 | 5 | −575.94021 |  | 0.0166 |
| VASP | r2scan+rvv10 (spin) | 500 | Eu8Br16 | 31.747 | 5 | −575.97480 |  | 0.0175 |
| VASP | r2scan+rvv10 (spin) | 500 | Eu8Br16 | 31.747 | 5 | −575.94201 |  | 0.0179 |
| VASP | r2scan+rvv10 (spin) | 500 | Eu8Br16 | 31.747 | 5 | −575.94443 |  | 0.0177 |
| VASP | r2scan+rvv10 (spin) | 500 | Eu8Br16 | 31.747 | 5 | −575.94286 |  | 0.0166 |
| VASP | r2scan+rvv10 (spin) | 600 | Eu8Br16 | 31.747 | 12 | −576.12794 | −0.003 | 0.0186 |
| VASP | r2scan+rvv10 (spin) | 500 | Zn16Br32 | 32.265 | 3 | −602.11630 |  | 0.0382 |
| VASP | r2scan+rvv10 | 600 | Zn16Br32 | 28.882 | 3 | −602.57816 | −0.003 | 0.0070 |
| VASP | r2scan+rvv10 | 600 | Zn16Br32 | 28.882 | 5 | −602.65018 | −0.055 | 0.0078 |
| VASP | r2scan+rvv10 (spin) | 500 | Eu4Br8 | 33.642 | 8 | −287.90080 |  | 0.0556 |
| VASP | r2scan+rvv10 (spin) | 600 | Eu4Br8 | 31.947 | 6 | −288.04543 | 0.006 | 0.0074 |
| VASP | r2scan+rvv10 (spin) | 500 | Eu4Br8 | 31.947 | 8 | −287.95705 |  | 0.0110 |
| VASP | r2scan+rvv10 (spin) | 500 | Eu4Br8 | 31.947 | 8 | −287.97253 |  | 0.0063 |
| VASP | r2scan+rvv10 (spin) | 500 | Eu4Br8 | 31.947 | 8 | −287.95736 |  | 0.0059 |
| VASP | r2scan+rvv10 (spin) | 500 | Eu4Br8 | 31.947 | 8 | −287.95658 |  | 0.0110 |
| VASP | r2scan+rvv10 (spin) | 500 | Eu8Br16 | 31.947 | 5 | −575.93609 |  | 0.0099 |
| VASP | r2scan+rvv10 (spin) | 500 | Eu4Br8 | 31.947 | 10 | −287.97307 |  | 0.0067 |
| VASP | r2scan+rvv10 (spin) | 600 | Eu4Br8 | 31.947 | 22 | −288.05189 | −0.028 | 0.0074 |
| VASP | r2scan+rvv10 (spin) | 500 | Ba4Zn4Br16 | 33.444 | 5 | −395.18723 |  | 0.0724 |
| VASP | r2scan+rvv10 | 600 | Ba4Zn4Br16 | 32.466 | 5 | −395.26262 | 0.011 | 0.0147 |
| VASP | r2scan+rvv10 | 600 | Ba4Zn4Br16 | 32.466 | 12 | −395.26318 | 0.044 | 0.0153 |
| VASP | r2scan+rvv10 (spin) | 500 | Ca10F5 | 28.522 | 6 | −161.09037 |  | 0.1512 |
| VASP | r2scan+rvv10 (spin) | 600 | Ca10F5 | 28.144 | 13 | −161.16097 | 0.001 | 0.0223 |
| VASP | r2scan+rvv10 | 500 | Ca10F5 | 28.144 | 21 | −160.84764 |  | 0.0894 |
| VASP | r2scan+rvv10 (spin) | 500 | Ca10F5 | 28.144 | 21 | −161.13116 |  | 0.0373 |
| VASP | r2scan+rvv10 (spin) | 600 | Ca10F5 | 28.144 | 36 | −161.15311 | −0.016 | 0.0379 |
| VASP | r2scan+rvv10 (spin) | 500 | Ca2F6 | 11.819 | 18 | −65.28829 |  | 0.0969 |
| VASP | r2scan+rvv10 (spin) | 600 | Ca2F6 | 11.754 | 32 | −65.27925 | −0.020 | 0.0066 |
| VASP | r2scan+rvv10 | 500 | Ca2F6 | 11.754 | 48 | −65.31796 |  | 0.0132 |
| VASP | r2scan+rvv10 (spin) | 500 | Ca2F6 | 11.754 | 48 | −65.28390 |  | 0.0110 |
| VASP | r2scan+rvv10 (spin) | 500 | Ca2F6 | 11.754 | 48 | −65.28541 |  | 0.0081 |
| VASP | r2scan+rvv10 (spin) | 500 | Ca2F6 | 11.754 | 48 | −65.31796 |  | 0.0141 |
| VASP | r2scan+rvv10 (spin) | 500 | Ca4F12 | 11.754 | 42 | −130.63603 |  | 0.0121 |
| VASP | r2scan+rvv10 (spin) | 500 | Ca2F6 | 11.754 | 53 | −65.28646 |  | 0.0108 |
| VASP | r2scan+rvv10 (spin) | 500 | Ca4F12 | 11.754 | 28 | −130.64431 |  | 0.0169 |
| VASP | r2scan+rvv10 | 600 | Ca2F6 | 11.754 | 138 | −65.28955 | −0.586 | 0.0094 |
| VASP | r2scan+rvv10 (spin) | 500 | Ca1F2 | 13.533 | 10 | −30.16720 |  | 0.0000 |
| VASP | r2scan+rvv10 | 600 | Ca1F2 | 13.219 | 8 | −30.17696 | 0.033 | 0.0000 |
| VASP | r2scan+rvv10 | 600 | Ca1F2 | 13.219 | 29 | −30.17707 | 0.015 | 0.0000 |
| VASP | r2scan+rvv10 (spin) | 500 | Ca4F8 | 12.305 | 12 | −120.42224 |  | 0.0464 |
| VASP | r2scan+rvv10 | 600 | Ca4F8 | 12.062 | 10 | −120.42164 | −0.067 | 0.0078 |
| VASP | r2scan+rvv10 | 600 | Ca4F8 | 12.062 | 36 | −120.42181 | −0.010 | 0.0057 |
| VASP | r2scan+rvv10 (spin) | 500 | Ca2F4 | 15.940 | 12 | −59.77253 |  | 0.0643 |
| VASP | r2scan+rvv10 | 600 | Ca2F4 | 15.615 | 9 | −59.76114 | 0.025 | 0.0021 |
| VASP | r2scan+rvv10 | 600 | Ca2F4 | 15.615 | 33 | −59.76117 | 0.016 | 0.0021 |
| VASP | r2scan+rvv10 (spin) | 500 | Ca2Br2F2 | 21.123 | 12 | −75.09270 |  | 0.0516 |
| VASP | r2scan+rvv10 | 600 | Ca2Br2F2 | 19.826 | 9 | −75.14877 | 0.010 | 0.0030 |
| VASP | r2scan+rvv10 | 600 | Ca2Br2F2 | 19.793 | 9 | −75.14811 | 0.035 | 0.0021 |
| VASP | r2scan+rvv10 | 600 | Ca2Br2F2 | 19.793 | 30 | −75.14849 | 0.029 | 0.0019 |
| VASP | r2scan+rvv10 (spin) | 500 | Eu2Br2F2 | 21.333 | 9 | −129.45792 |  | 0.0206 |
| VASP | r2scan+rvv10 (spin) | 600 | Eu2Br2F2 | 21.013 | 9 | −129.51871 | −0.076 | 0.0043 |
| VASP | r2scan+rvv10 (spin) | 600 | Eu2Br2F2 | 20.961 | 9 | −129.51875 | 0.063 | 0.0021 |
| VASP | r2scan+rvv10 (spin) | 600 | Eu2Br2F2 | 20.961 | 26 | −129.51945 | −0.091 | 0.0013 |
| VASP | r2scan+rvv10 (spin) | 500 | Eu2Br2F2 | 20.961 | 15 | −129.46650 |  | 0.0056 |
| VASP | r2scan+rvv10 (spin) | 500 | Eu2Br2F2 | 20.961 | 15 | −129.46815 |  | 0.0016 |
| VASP | r2scan+rvv10 (spin) | 500 | Eu4Br4F4 | 20.961 | 11 | −258.98407 |  | 0.0015 |
| VASP | r2scan+rvv10 (spin) | 500 | Eu4Br4F4 | 20.961 | 9 | −258.93089 |  | 0.0050 |
| VASP | r2scan+rvv10 (spin) | 600 | Eu4Br4F4 | 20.961 | 18 | −259.03646 | −0.088 | 0.0027 |
